# A pull to the peak of the stress for F1-1: Mg5Zn8Sn5O4F28

Its self-consistent runs, the preliminary ones and those for corrections included. Energies and band edges depend on the cutoff and k-points, and different programs and functionals share no zero. A gap that is reported also takes in k-points off these meshes
| Program | Functional | Cutoff (eV) | Cell | Å³/atom | k-points | Energy (eV) | Band edges on its mesh (eV) | Pressure (GPa) | Largest force (eV/Å) |
| --- | --- | --- | --- | --- | --- | --- | --- | --- | --- |
| Our DFT code | r2scan+rvv10 | 500 | Mg5Zn8Sn5O4F28 | 12.740 | 12 | −91390.11860 | 5.9579 9.1394 | 0.000 | 0.0046 |
| Our DFT code | r2scan+rvv10 | 500 | Mg5Zn8Sn5O4F28 | 12.740 | 37 | −91390.11863 | 5.9555 9.1800 | 0.001 | 0.0046 |
| Our DFT code | r2scan+rvv10 | 500 | Mg5Zn8Sn5O4F28 | 12.796 | 16 | −91390.10303 | 5.9011 9.1322 | −0.269 | 0.0018 |
| Our DFT code | r2scan+rvv10 | 500 | Mg5Zn8Sn5O4F28 | 12.924 | 16 | −91390.08479 | 5.7567 8.9882 | −0.881 | 0.0008 |
| Our DFT code | r2scan+rvv10 | 500 | Mg5Zn8Sn5O4F28 | 12.924 | 16 | −91390.08152 | 5.7559 8.9924 | −0.797 | 0.0006 |
| Our DFT code | r2scan+rvv10 | 500 | Mg5Zn8Sn5O4F28 | 12.795 | 16 | −91390.09344 | 5.9045 9.1223 | −0.272 | 0.0017 |
| Our DFT code | r2scan+rvv10 | 500 | Mg5Zn8Sn5O4F28 | 12.795 | 16 | −91390.08898 | 5.8954 9.1176 | −0.332 | 0.0024 |
| Our DFT code | r2scan+rvv10 | 500 | Mg5Zn8Sn5O4F28 | 12.795 | 16 | −91390.09300 | 5.9029 9.1230 | −0.272 | 0.0015 |
| Our DFT code | r2scan+rvv10 | 500 | Mg5Zn8Sn5O4F28 | 12.785 | 16 | −91390.10540 | 5.9161 9.1445 | −0.212 | 0.0015 |
| Our DFT code | r2scan+rvv10 | 500 | Mg5Zn8Sn5O4F28 | 12.787 | 16 | −91390.10542 | 5.9141 9.1424 | −0.223 | 0.0022 |
| Our DFT code | r2scan+rvv10 | 500 | Mg5Zn8Sn5O4F28 | 12.786 | 16 | −91390.10542 | 5.9149 9.1432 | −0.218 | 0.0019 |
| Our DFT code | r2scan+rvv10 | 500 | Mg5Zn8Sn5O4F28 | 12.913 | 16 | −91389.91945 | 5.8018 8.9428 | −0.700 | 0.0014 |
| Our DFT code | r2scan+rvv10 | 500 | Mg5Zn8Sn5O4F28 | 12.931 | 16 | −91389.92081 | 5.7817 8.9258 | −0.768 | 0.0010 |
| Our DFT code | r2scan+rvv10 | 500 | Mg5Zn8Sn5O4F28 | 12.935 | 16 | −91389.92101 | 5.7770 8.9216 | −0.787 | 0.0015 |
| Our DFT code | r2scan+rvv10 | 500 | Mg5Zn8Sn5O4F28 | 12.940 | 16 | −91389.92101 | 5.7725 8.9182 | −0.802 | 0.0023 |
| Our DFT code | r2scan+rvv10 | 500 | Mg5Zn8Sn5O4F28 | 13.123 | 16 | −91389.41575 | 5.6068 8.6297 | −1.197 | 0.0011 |
| Our DFT code | r2scan+rvv10 | 500 | Mg5Zn8Sn5O4F28 | 13.167 | 16 | −91389.41885 | 5.5599 8.5926 | −1.359 | 0.0009 |
| Our DFT code | r2scan+rvv10 | 500 | Mg5Zn8Sn5O4F28 | 13.374 | 16 | −91388.76148 | 5.3881 8.3017 | −1.469 | 0.0054 |
| Our DFT code | r2scan+rvv10 | 500 | Mg5Zn8Sn5O4F28 | 13.414 | 16 | −91388.76421 | 5.3467 8.2666 | −1.598 | 0.0023 |
| Our DFT code | r2scan+rvv10 | 500 | Mg5Zn8Sn5O4F28 | 13.642 | 16 | −91388.03336 | 5.0997 7.8950 | −1.414 | 0.0071 |
| Our DFT code | r2scan+rvv10 | 500 | Mg5Zn8Sn5O4F28 | 13.696 | 16 | −91388.03637 | 5.0504 7.8415 | −1.590 | 0.0082 |
| Our DFT code | r2scan+rvv10 | 500 | Mg5Zn8Sn5O4F28 | 13.703 | 16 | −91388.03683 | 5.0434 7.8367 | −1.616 | 0.0025 |
| Our DFT code | r2scan+rvv10 | 500 | Mg5Zn8Sn5O4F28 | 13.977 | 16 | −91388.21467 | 4.7624 7.6804 | −1.319 | 0.0039 |
| Our DFT code | r2scan+rvv10 | 500 | Mg5Zn8Sn5O4F28 | 13.792 | 16 | −91388.49445 | 4.9162 7.8380 | −1.105 | 0.0025 |
| Our DFT code | r2scan+rvv10 | 500 | Mg5Zn8Sn5O4F28 | 13.429 | 16 | −91388.58795 | 5.2421 8.1437 | −0.017 | 0.0060 |
| Our DFT code | r2scan+rvv10 | 500 | Mg5Zn8Sn5O4F28 | 13.475 | 16 | −91388.59698 | 5.2051 8.1060 | −0.184 | 0.0049 |
| Our DFT code | r2scan+rvv10 | 500 | Mg5Zn8Sn5O4F28 | 13.457 | 16 | −91388.59734 | 5.2207 8.1191 | −0.131 | 0.0025 |
| Our DFT code | r2scan+rvv10 | 500 | Mg5Zn8Sn5O4F28 | 13.456 | 16 | −91388.59732 | 5.2231 8.1209 | −0.119 | 0.0078 |
| Our DFT code | r2scan+rvv10 | 500 | Mg5Zn8Sn5O4F28 | 13.457 | 16 | −91388.59733 | 5.2213 8.1194 | −0.129 | 0.0044 |
| Our DFT code | r2scan+rvv10 | 500 | Mg5Zn8Sn5O4F28 | 13.842 | 16 | −91387.68131 | 4.9018 7.6675 | −1.682 | 0.0105 |
| Our DFT code | r2scan+rvv10 | 500 | Mg5Zn8Sn5O4F28 | 13.826 | 16 | −91387.68113 | 4.9185 7.6776 | −1.633 | 0.0045 |
| Our DFT code | r2scan+rvv10 | 500 | Mg5Zn8Sn5O4F28 | 13.887 | 16 | −91388.30707 | 4.8421 7.7714 | −1.083 | 0.0054 |
| Our DFT code | r2scan+rvv10 | 500 | Mg5Zn8Sn5O4F28 | 13.684 | 16 | −91388.56134 | 5.0131 7.9378 | −0.778 | 0.0091 |
| Our DFT code | r2scan+rvv10 | 500 | Mg5Zn8Sn5O4F28 | 13.382 | 16 | −91388.59491 | 5.2923 8.2008 | 0.205 | 0.0113 |
| Our DFT code | r2scan+rvv10 | 500 | Mg5Zn8Sn5O4F28 | 13.469 | 16 | −91388.60699 | 5.2156 8.1281 | −0.102 | 0.0048 |
| Our DFT code | r2scan+rvv10 | 500 | Mg5Zn8Sn5O4F28 | 13.458 | 16 | −91388.60712 | 5.2262 8.1391 | −0.072 | 0.0052 |
| Our DFT code | r2scan+rvv10 | 500 | Mg5Zn8Sn5O4F28 | 13.455 | 16 | −91388.60714 | 5.2287 8.1418 | −0.053 | 0.0074 |
| Our DFT code | r2scan+rvv10 | 500 | Mg5Zn8Sn5O4F28 | 13.457 | 16 | −91388.60712 | 5.2268 8.1398 | −0.067 | 0.0058 |
